# A search for the first reaction for S1: LiSn2Pd2Cl9

Its self-consistent runs, the preliminary ones and those for corrections included. Energies and band edges depend on the cutoff and k-points, and different programs and functionals share no zero
| Program | Functional | Cutoff (eV) | Cell | Å³/atom | k-points | Energy (eV) | Pressure (GPa) | Largest force (eV/Å) |
| --- | --- | --- | --- | --- | --- | --- | --- | --- |
| VASP | r2scan+rvv10 (spin) | 500 | Pd2Cl4 | 23.257 | 14 | −69.23004 |  | 0.0046 |
| VASP | r2scan+rvv10 | 600 | Pd2Cl4 | 21.706 | 14 | −69.29580 | −0.017 | 0.0032 |
| VASP | r2scan+rvv10 | 600 | Pd2Cl4 | 21.706 | 64 | −69.29589 | 0.092 | 0.0048 |
| VASP | r2scan+rvv10 | 600 | Pd2Cl4 | 21.706 | 52 | −69.29586 | 0.091 | 0.0048 |
| VASP | r2scan+rvv10 (spin) | 500 | Sn4Cl16 | 35.209 | 6 | −212.02109 |  | 0.0291 |
| VASP | r2scan+rvv10 | 600 | Sn4Cl16 | 30.026 | 4 | −212.37461 | −0.039 | 0.0073 |
| VASP | r2scan+rvv10 | 600 | Sn4Cl16 | 29.821 | 5 | −212.38299 | −0.001 | 0.0052 |
| VASP | r2scan+rvv10 | 600 | Sn4Cl16 | 29.821 | 14 | −212.38515 | 0.055 | 0.0047 |
| VASP | r2scan+rvv10 (spin) | 500 | Sn1Pd3 | 16.046 | 10 | −89.52990 |  | 0.0000 |
| VASP | r2scan+rvv10 | 600 | Sn1Pd3 | 15.871 | 10 | −89.56018 | 0.039 | 0.0000 |
| VASP | r2scan+rvv10 (spin) | 500 | Sn1Pd3 | 15.871 | 28 | −89.56654 |  | 0.0000 |
| VASP | r2scan+rvv10 | 500 | Sn1Pd3 | 15.871 | 28 | −89.56654 |  | 0.0000 |
| VASP | r2scan+rvv10 | 600 | Sn1Pd3 | 15.871 | 84 | −89.60040 | −0.164 | 0.0000 |
| VASP | r2scan+rvv10 (spin) | 500 | Sn1Li2Cl6 | 22.368 | 7 | −81.56321 |  | 0.0096 |
| VASP | r2scan+rvv10 | 600 | Sn1Li2Cl6 | 22.362 | 7 | −81.58458 | 0.012 | 0.0019 |
| VASP | r2scan+rvv10 | 600 | Sn1Li2Cl6 | 22.362 | 19 | −81.58543 | 0.081 | 0.0025 |
| VASP | r2scan+rvv10 (spin) | 500 | K6Cl5 | 34.375 | 8 | −99.92117 |  | 0.0998 |
| VASP | r2scan+rvv10 (spin) | 600 | K6Cl5 | 33.472 | 8 | −99.96918 | −0.010 | 0.0021 |
| VASP | r2scan+rvv10 | 500 | K6Cl5 | 33.472 | 10 | −99.70749 |  | 0.0507 |
| VASP | r2scan+rvv10 (spin) | 500 | K6Cl5 | 33.472 | 10 | −99.95143 |  | 0.0018 |
| VASP | r2scan+rvv10 (spin) | 600 | K6Cl5 | 33.472 | 24 | −99.97040 | 0.038 | 0.0020 |
| VASP | r2scan+rvv10 (spin) | 500 | Cl4K2 | 32.217 | 12 | −48.71531 |  | 0.0514 |
| VASP | r2scan+rvv10 | 600 | Cl4K2 | 30.913 | 9 | −48.74964 | −0.007 | 0.0246 |
| VASP | r2scan+rvv10 | 600 | Cl4K2 | 30.913 | 36 | −48.74955 | 0.051 | 0.0246 |
| VASP | r2scan+rvv10 (spin) | 500 | K1Cl1 | 31.008 | 8 | −18.44474 |  | 0.0000 |
| VASP | r2scan+rvv10 | 600 | K1Cl1 | 30.236 | 8 | −18.45050 | 0.006 | 0.0000 |
| VASP | r2scan+rvv10 | 600 | K1Cl1 | 30.236 | 20 | −18.45070 | 0.048 | 0.0000 |
| VASP | r2scan+rvv10 (spin) | 500 | K2Cl2 | 31.066 | 15 | −36.77317 |  | 0.0047 |
| VASP | r2scan+rvv10 | 600 | K2Cl2 | 30.262 | 12 | −36.78520 | 0.008 | 0.0012 |
| VASP | r2scan+rvv10 | 600 | K2Cl2 | 30.262 | 40 | −36.78557 | 0.052 | 0.0022 |
| VASP | r2scan+rvv10 (spin) | 500 | K4Cl4 | 31.226 | 10 | −73.54196 |  | 0.0143 |
| VASP | r2scan+rvv10 | 600 | K4Cl4 | 30.250 | 8 | −73.57086 | 0.040 | 0.0034 |
| VASP | r2scan+rvv10 | 600 | K4Cl4 | 30.250 | 24 | −73.57118 | 0.061 | 0.0041 |
| VASP | r2scan+rvv10 (spin) | 500 | K4Sn2Cl12 | 28.608 | 6 | −182.03027 |  | 0.0169 |
| VASP | r2scan+rvv10 | 600 | K4Sn2Cl12 | 27.027 | 5 | −182.13312 | 0.027 | 0.0064 |
| VASP | r2scan+rvv10 | 600 | K4Sn2Cl12 | 27.027 | 18 | −182.13403 | 0.090 | 0.0091 |
